# Phonons of Ba4SnW2O12 in DFT: Ba4SnW3O14

Calculated with VASP (r²SCAN+rVV10) and phonopy.

## The displacements

| Run | Atom | Displacement (Å) | Energy above the undisplaced cell (meV) | Restoring force over displacement (eV/Å²) | Electronic steps |
| --- | --- | --- | --- | --- | --- |
| 1 | O 1 | 0.0000 0.0116 0.0163 | 1.69 | 6.857 | 12 |
| 2 | O 1 | −0.0101 0.0058 −0.0163 | 6.35 | 27.041 | 11 |
| 3 | O 25 | 0.0000 0.0116 0.0163 | 1.97 | 6.891 | 13 |
| 4 | O 25 | −0.0101 0.0058 −0.0163 | 4.35 | 19.613 | 13 |
| 5 | Sn 49 | 0.0000 0.0116 0.0163 | 5.04 | 23.891 | 14 |
| 6 | Ba 53 | 0.0000 0.0116 0.0163 | 1.60 | 5.384 | 12 |
| 7 | Ba 61 | 0.0000 0.0116 0.0163 | 1.50 | 7.791 | 13 |
| 8 | W 69 | 0.0000 0.0116 0.0163 | 7.63 | 39.772 | 12 |
| 9 | O 1 | −0.0000 −0.0116 −0.0163 | 1.90 | 6.894 | 13 |
| 10 | O 1 | 0.0101 −0.0058 0.0163 | 5.13 | 29.338 | 12 |
| 11 | O 25 | −0.0000 −0.0116 −0.0163 | 1.61 | 6.854 | 13 |
| 12 | O 25 | 0.0101 −0.0058 0.0163 | 3.69 | 19.577 | 13 |
| 13 | Ba 53 | −0.0000 −0.0116 −0.0163 | 1.09 | 5.492 | 12 |
| 14 | Ba 61 | −0.0000 −0.0116 −0.0163 | 2.12 | 7.799 | 17 |
| 15 | W 69 | −0.0000 −0.0116 −0.0163 | 9.18 | 41.645 | 12 |
| 16 | Sn 49 | −0.0000 −0.0116 −0.0163 | 5.04 | 23.967 | 13 |

## The run that the report quotes

```
DAV:   6    -0.145450958465E+04   -0.18908E-03   -0.11749E-02  1496   0.839E-01    0.242E-01
DAV:   7    -0.145450980149E+04   -0.21684E-03   -0.10510E-02  1472   0.589E-01    0.146E-01
DAV:   8    -0.145450969202E+04    0.10947E-03   -0.22517E-03  1488   0.363E-01    0.129E-01
DAV:   9    -0.145450972160E+04   -0.29580E-04   -0.45881E-04  1488   0.109E-01    0.534E-02
DAV:  10    -0.145450970793E+04    0.13670E-04   -0.20986E-04  1216   0.119E-01    0.277E-02
DAV:  11    -0.145450970606E+04    0.18728E-05   -0.79139E-05  1208   0.630E-02    0.313E-02
DAV:  12    -0.145450970720E+04   -0.11420E-05   -0.19909E-05   872   0.319E-02
   1 F= -.14545097E+04 E0= -.14545097E+04  d E =-.489649E-20
```

```
  FREE ENERGIE OF THE ION-ELECTRON SYSTEM (eV)
  ---------------------------------------------------
  free  energy   TOTEN  =     -1454.50970720 eV

  energy  without entropy=    -1454.50970720  energy(sigma->0) =    -1454.50970720
 POSITION                                       TOTAL-FORCE (eV/Angst)
 -----------------------------------------------------------------------------------
      4.38020      7.43068     -3.36594        -0.006370     -0.040007     -0.056332
      1.50511      2.45088     -3.36594         0.034785     -0.014235      0.016970
      1.50511      5.77075    -12.66364         0.013552      0.002619      0.010914
     -1.36997      7.43068     -3.36594         0.028152     -0.021034      0.014875
      0.00000      8.37768    -12.66364        -0.000000     -0.345592     -0.248982
     -2.87508     10.03761     -3.36594         0.002984      0.038846      0.015426
      2.87508     10.03761     -3.36594        -0.002984      0.038846      0.015426
      0.00000      5.05782     -3.36594         0.000000      0.032499      0.014890
     -4.38020      7.43068     -3.36594         0.006370     -0.040007     -0.056332
     -1.50511      5.77075    -12.66364        -0.013552      0.002619      0.010914
     -1.50511      2.45088     -3.36594        -0.034785     -0.014235      0.016970
      1.36997      7.43068     -3.36594        -0.028152     -0.021034      0.014875
     -4.38020      5.84877     -5.93175        -0.031088      0.012089     -0.000064
     -1.50511     10.82856     -5.93175        -0.032396      0.019485     -0.013490
     -1.50511      7.50870      3.36594        -0.028745      0.016473     -0.017524
      1.36997      5.84877     -5.93175        -0.027977      0.016694     -0.014938
      0.00000      4.90177      3.36594         0.000000     -0.043233     -0.015147
      2.87508      3.24184     -5.93175         0.000743     -0.028568     -0.010834
     -2.87508      3.24184     -5.93175        -0.000743     -0.028568     -0.010834
     -0.00000      8.22163     -5.93175         0.000000     -0.042924     -0.016518
      4.38020      5.84877     -5.93175         0.031088      0.012089     -0.000064
      1.50511      7.50870      3.36594         0.028745      0.016473     -0.017524
      1.50511     10.82856     -5.93175         0.032396      0.019485     -0.013490
     -1.36997      5.84877     -5.93175         0.027977      0.016694     -0.014938
     -1.39718      4.12652      1.17313         0.030405     -0.018671      0.008178
      1.47790      9.10632      1.17313         0.020869     -0.012096     -0.000370
     -4.27227      9.10632      1.17313         0.043159     -0.009953      0.025724
     -1.39718      7.44639     -8.12457         0.023718     -0.020037      0.002163
     -1.39718      9.15292    -10.47082         0.044236     -0.006909     -0.058380
     -4.27227      4.17313    -10.47082         0.047561      0.040368     -0.010060
      1.47790      4.17313    -10.47082         0.020976      0.018631     -0.000554
     -1.39718      5.83306     -1.17313         0.029419      0.012105     -0.003029
      0.00000     11.57291    -10.47082         0.000000     -0.025829     -0.024479
     -2.87508      6.59312    -10.47082         0.002560     -0.028552     -0.002980
      2.87508      6.59312    -10.47082        -0.002560     -0.028552     -0.002980
     -0.00000      8.25305     -1.17313         0.000000     -0.030915     -0.002081
      1.39718      9.15292    -10.47082        -0.044236     -0.006909     -0.058380
     -1.47790      4.17313    -10.47082        -0.020976      0.018631     -0.000554
      4.27227      4.17313    -10.47082        -0.047561      0.040368     -0.010060
      1.39718      5.83306     -1.17313        -0.029419      0.012105     -0.003029
      1.39718      4.12652      1.17313        -0.030405     -0.018671      0.008178
      4.27227      9.10632      1.17313        -0.043159     -0.009953      0.025724
     -1.47790      9.10632      1.17313        -0.020869     -0.012096     -0.000370
      1.39718      7.44639     -8.12457        -0.023718     -0.020037      0.002163
     -0.00000      1.70653      1.17313         0.000000      0.040968      0.012537
      2.87508      6.68633      1.17313        -0.005349      0.024321      0.003449
     -2.87508      6.68633      1.17313         0.005349      0.024321      0.003449
      0.00000      5.02640     -8.12457         0.000000      0.030466     -0.003768
      0.00000      0.00000      0.00000         0.000000     -0.092165     -0.063507
      2.87508      4.97979      0.00000         0.016980      0.013230     -0.011358
     -2.87508      4.97979      0.00000        -0.016980      0.013230     -0.011358
      0.00000      3.31986     -9.29769         0.000000     -0.005057      0.000535
     -0.00000      6.63972      5.57294         0.000000     -0.004789      0.010894
      2.87508      4.97979     -3.72476        -0.056589     -0.014408     -0.020751
     -2.87508      4.97979     -3.72476         0.056589     -0.014408     -0.020751
      0.00000      9.95958     -3.72476         0.000000     -0.001971     -0.016908
      0.00000      6.63972    -14.87063         0.000000     -0.032732     -0.020075
     -2.87508      8.29965     -5.57294         0.008604      0.008291      0.009177
      2.87508      8.29965     -5.57294        -0.008604      0.008291      0.009177
     -0.00000      3.31986     -5.57294         0.000000     -0.003437      0.014560
      0.00000      6.63972      1.20499         0.000000      0.004548      0.017475
      2.87508      4.97979     -8.09270         0.000044     -0.005726      0.013930
     -2.87508      4.97979     -8.09270        -0.000044     -0.005726      0.013930
     -0.00000      9.95958     -8.09270         0.000000      0.017720     -0.031972
     -0.00000      6.63972    -10.50268         0.000000     -0.022190      0.020733
     -2.87508      8.29965     -1.20499        -0.044166     -0.008501     -0.013821
      2.87508      8.29965     -1.20499         0.044166     -0.008501     -0.013821
     -0.00000      3.31986     -1.20499         0.000000     -0.005096     -0.019939
      0.00000      9.94796    -11.77591         0.000000      0.558987      0.663426
     -2.87508      4.97979    -11.75963        -0.031581     -0.022049      0.063723
      2.87508      4.97979    -11.75963         0.031581     -0.022049      0.063723
      0.00000      6.63972     -2.46194         0.000000      0.005682      0.054126
      0.00000      3.31986      2.46194         0.000000      0.010168     -0.085635
      2.87508      8.29966      2.46194         0.015539     -0.000238     -0.057945
     -2.87508      8.29966      2.46194        -0.015539     -0.000238     -0.057945
     -0.00000      6.63973     -6.83576         0.000000      0.010560     -0.044359
 -----------------------------------------------------------------------------------
    total drift:                               -0.000000      0.000722      0.001177
```

## Frequencies at the wave vectors that the supercell holds, in THz

(0.500, 0.000, 0.500): 2.18 2.22 2.25 2.32 2.59 2.84 2.85 2.89 2.93 3.19 3.50 3.78 3.94 4.02 4.08 4.24 4.35 4.49 5.03 5.04 5.41 5.75 6.12 6.32 6.78 6.83 7.01 7.56 7.77 7.83 8.25 8.85 8.90 9.75 9.84 9.92 10.11 11.17 11.23 11.78 12.36 12.36 12.61 13.26 13.48 14.86 16.60 16.92 16.94 17.80 21.20 21.57 21.58 22.81 24.05 25.89 25.96

Further known sources of error: the mesh of k-points or wave vectors.
